# Isotope shifts of the vibrations: Cs7K6Rb7Tl7N9, polymorph S143

The nominal charges in Cs7K6Rb7Tl7N9 are Cs +1, K +1, Rb +1, Tl +1 and N -3.

Settings, polymorph S143 of Cs7K6Rb7Tl7N9
Our DFT code, 500 eV, 0 K, no spin or spin–orbit coupling; structure and forces: r²SCAN+rVV10
occupations: Gaussian smearing of 0.1 eV; no gap in r²SCAN+rVV10 on the 5×4×2 k-mesh
not calculated: anharmonicity, mixtures of isotopes

Largest harmonic isotope shift of an unmixed mode for each substitution, polymorph S143 of Cs7K6Rb7Tl7N9
isotope  cm⁻¹    symmetry  element's share  shift (cm⁻¹)
¹⁵N      2090.5  A         100%             -70.39
⁴¹K      122.0   A         92%              -2.59
⁸⁷Rb     48.3    A         53%              -0.22
